# A search for the easiest sulfiding for F1-1: ErCrInO5

Its self-consistent runs, the preliminary ones and those for corrections included. Energies and band edges depend on the cutoff and k-points, and different programs and functionals share no zero
| Program | Functional | Cutoff (eV) | Cell | Å³/atom | k-points | Energy (eV) | Pressure (GPa) | Largest force (eV/Å) |
| --- | --- | --- | --- | --- | --- | --- | --- | --- |
| VASP | r2scan+rvv10 (spin) | 500 | In16O24 | 13.093 | 4 | −570.43758 |  | 0.0326 |
| VASP | r2scan+rvv10 | 600 | In16O24 | 13.003 | 3 | −570.41631 | 0.024 | 0.0049 |
| VASP | r2scan+rvv10 | 600 | In16O24 | 13.003 | 8 | −570.43170 | 0.063 | 0.0039 |
| VASP | r2scan+rvv10 (spin, 4f in the core) | 500 | Er4Cr4O14 | 10.972 | 4 | −348.69505 |  | 0.2325 |
| VASP | r2scan+rvv10 (spin, 4f in the core) | 600 | Er4Cr4O14 | 10.832 | 4 | −348.82503 | 0.061 | 0.0129 |
| VASP | r2scan+rvv10 (4f in the core) | 500 | Er4Cr4O14 | 10.832 | 8 | −343.47615 |  | 0.4361 |
| VASP | r2scan+rvv10 (spin, 4f in the core) | 500 | Er4Cr4O14 | 10.832 | 8 | −348.72397 |  | 0.0287 |
| VASP | r2scan+rvv10 (spin, 4f in the core) | 500 | Er4Cr4O14 | 10.832 | 13 | −348.20006 |  | 0.1781 |
| VASP | r2scan+rvv10 (spin, 4f in the core) | 500 | Er4Cr4O14 | 12.361 | 8 | −346.14394 |  | 0.2196 |
| VASP | r2scan+rvv10 (spin, 4f in the core) | 500 | Er4Cr4O14 | 12.361 | 13 | −345.67399 |  | 0.4276 |
| VASP | r2scan+rvv10 (spin, 4f in the core) | 600 | Er4Cr4O14 | 10.832 | 16 | −348.80153 | 0.138 | 0.0187 |
| VASP | r2scan+rvv10 | 600 | S1H2 | 650.000 | 1 | −14.82476 | −0.001 | 0.0001 |
| VASP | r2scan+rvv10 | 600 | S1H2 | 650.000 | 1 | −14.82476 | −0.001 | 0.0002 |
| VASP | r2scan+rvv10 | 600 | O1H2 | 650.000 | 1 | −15.06425 | −0.002 | 0.0013 |
| VASP | r2scan+rvv10 | 600 | O1H2 | 650.000 | 1 | −15.06427 | −0.002 | 0.0012 |
| VASP | r2scan+rvv10 (spin) | 500 | Cr4O6 | 9.773 | 13 | −125.14555 |  | 0.0436 |
| VASP | r2scan+rvv10 (spin) | 600 | Cr4O6 | 9.686 | 10 | −125.20748 | 0.102 | 0.0005 |
| VASP | r2scan+rvv10 | 500 | Cr4O6 | 9.686 | 13 | −117.00098 |  | 1.2994 |
| VASP | r2scan+rvv10 (spin) | 500 | Cr4O6 | 9.686 | 13 | −125.14691 |  | 0.0029 |
| VASP | r2scan+rvv10 (spin) | 500 | Cr4O6 | 9.686 | 13 | −125.13954 |  | 0.4577 |
| VASP | r2scan+rvv10 (spin) | 500 | Cr4O6 | 9.686 | 13 | −125.25606 |  | 0.2017 |
| VASP | r2scan+rvv10 (spin) | 500 | Cr4O6 | 9.686 | 13 | −125.39213 |  | 0.3998 |
| VASP | r2scan+rvv10 (spin) | 500 | Cr8O12 | 9.686 | 16 | −250.62409 |  | 0.5019 |
| VASP | r2scan+rvv10 (spin) | 600 | Cr4O6 | 9.569 | 10 | −125.51719 | 0.011 | 0.0075 |
| VASP | r2scan+rvv10 (spin) | 600 | Cr8O12 | 9.587 | 8 | −250.88161 | 0.010 | 0.0080 |
| VASP | r2scan+rvv10 (spin) | 500 | In16S24 | 23.939 | 3 | −574.50188 |  | 0.0433 |
| VASP | r2scan+rvv10 | 600 | In16S24 | 23.722 | 3 | −574.51834 | −0.041 | 0.0340 |
| VASP | r2scan+rvv10 | 600 | In16S24 | 23.722 | 6 | −574.58111 | −0.019 | 0.0348 |
| VASP | r2scan+rvv10 (spin, 4f in the core) | 500 | Er2Cr2O6 | 11.225 | 10 | −166.78318 |  | 0.6655 |
| VASP | r2scan+rvv10 (spin, 4f in the core) | 600 | Er2Cr2O6 | 10.680 | 6 | −167.21191 | −0.030 | 0.0033 |
| VASP | r2scan+rvv10 (spin, 4f in the core) | 600 | Er2Cr2O6 | 10.680 | 6 | −167.21218 | 0.023 | 0.0019 |
| VASP | r2scan+rvv10 (4f in the core) | 500 | Er2Cr2O6 | 10.680 | 10 | −162.84356 |  | 0.3252 |
| VASP | r2scan+rvv10 (spin, 4f in the core) | 500 | Er2Cr2O6 | 10.680 | 10 | −167.18269 |  | 0.0101 |
| VASP | r2scan+rvv10 (spin, 4f in the core) | 500 | Er2Cr2O6 | 10.680 | 10 | −167.29046 |  | 0.0760 |
| VASP | r2scan+rvv10 (spin, 4f in the core) | 500 | Er4Cr4O12 | 10.680 | 16 | −334.44068 |  | 0.1116 |
| VASP | r2scan+rvv10 (spin, 4f in the core) | 500 | Er2Cr2O6 | 10.680 | 13 | −167.18131 |  | 0.0096 |
| VASP | r2scan+rvv10 (spin, 4f in the core) | 500 | Er4Cr4O12 | 10.680 | 16 | −334.51195 |  | 0.0989 |
| VASP | r2scan+rvv10 (spin, 4f in the core) | 500 | Er4Cr4O12 | 10.680 | 5 | −334.47921 |  | 0.1431 |
| VASP | r2scan+rvv10 (spin, 4f in the core) | 600 | Er2Cr2O6 | 10.680 | 32 | −167.32295 | −0.768 | 0.0903 |
| VASP | r2scan+rvv10 (spin, 4f in the core) | 500 | Er4S2O12 | 11.409 | 12 | −274.18133 |  | 0.1741 |
| VASP | r2scan+rvv10 (4f in the core) | 600 | Er4S2O12 | 11.259 | 7 | −274.24818 | 0.018 | 0.0089 |
| VASP | r2scan+rvv10 (4f in the core) | 600 | Er4S2O12 | 11.259 | 35 | −274.24926 | 0.010 | 0.0079 |
| VASP | r2scan+rvv10 (spin) | 500 | Cr2In6O12 | 12.264 | 6 | −276.27630 |  | 0.0436 |
| VASP | r2scan+rvv10 (spin) | 600 | Cr2In6O12 | 12.133 | 6 | −276.30995 | 0.011 | 0.0040 |
| VASP | r2scan+rvv10 | 500 | Cr2In6O12 | 12.133 | 6 | −270.52504 |  | 0.5712 |
| VASP | r2scan+rvv10 (spin) | 500 | Cr2In6O12 | 12.133 | 6 | −276.29149 |  | 0.0088 |
| VASP | r2scan+rvv10 (spin) | 500 | Cr2In6O12 | 12.133 | 6 | −276.29639 |  | 0.0067 |
| VASP | r2scan+rvv10 (spin) | 500 | Cr4In12O24 | 12.133 | 4 | −552.59695 |  | 0.0094 |
| VASP | r2scan+rvv10 (spin) | 500 | Cr2In6O12 | 12.133 | 6 | −276.29128 |  | 0.0082 |
| VASP | r2scan+rvv10 (spin) | 600 | Cr2In6O12 | 12.133 | 20 | −276.31642 | 0.016 | 0.0115 |
| VASP | r2scan+rvv10 (spin, 4f in the core) | 500 | Er2Cr2S4O2 | 15.799 | 12 | −166.19072 |  | 0.3570 |
| VASP | r2scan+rvv10 (spin, 4f in the core) | 600 | Er2Cr2S4O2 | 15.419 | 12 | −166.28839 | −0.087 | 0.0387 |
| VASP | r2scan+rvv10 (spin, 4f in the core) | 600 | Er2Cr2S4O2 | 15.419 | 60 | −166.29800 | −0.116 | 0.0385 |
| VASP | r2scan+rvv10 (4f in the core) | 500 | Er2Cr2S4O2 | 15.419 | 20 | −161.69911 |  | 0.5215 |
| VASP | r2scan+rvv10 (spin, 4f in the core) | 500 | Er2Cr2S4O2 | 15.419 | 20 | −166.26440 |  | 0.0378 |
| VASP | r2scan+rvv10 (spin, 4f in the core) | 500 | Er2Cr2S4O2 | 15.419 | 20 | −166.22694 |  | 0.0652 |
| VASP | r2scan+rvv10 (spin, 4f in the core) | 500 | Er4Cr4S8O4 | 15.419 | 22 | −332.41964 |  | 0.0723 |
| VASP | r2scan+rvv10 (spin, 4f in the core) | 500 | Er2Cr2S4O2 | 15.419 | 29 | −166.26351 |  | 0.0389 |
| VASP | r2scan+rvv10 (spin, 4f in the core) | 500 | Er4Cr4S8O4 | 15.419 | 12 | −332.52361 |  | 0.0465 |
| VASP | r2scan+rvv10 (spin, 4f in the core) | 500 | Er4Cr4S8O4 | 15.419 | 12 | −332.45071 |  | 0.0715 |
| VASP | r2scan+rvv10 (spin, 4f in the core) | 600 | Er2Cr2S4O2 | 15.419 | 43 | −166.29805 | −0.120 | 0.0386 |
